# Thermal expansion and heat capacity: Lu2Cr3I12F3, polymorph S8

The nominal charges in Lu2Cr3I12F3 are Lu +3, Cr +3, I -1 and F -1.

Thermal expansion and heat capacity of polymorph S8, from harmonic phonons in the learned potential
| At 300 K | Value | Error bar | The bar covers |
| --- | --- | --- | --- |
| Volume expansion, first order (10⁻⁶/K) | 59.6 | ±0.6 | supercell, mesh and strain; the two theories |
| Volume expansion, quasi-harmonic over volume (10⁻⁶/K) | 60.1 | ±0.8 | the two theories; the fit's range |
| Grüneisen parameter, αBV/Cv | 0.60 | ±0.01 | supercell, mesh and strain; the two theories |
| Cp (J/(K mol of atoms)) | 23.91 | ±0.01 | supercell, mesh and strain; the expansion's bar |
| Vibrational entropy (J/(K mol of atoms)) | 42.67 | ±0.01 | supercell, mesh and strain |
| Static bulk modulus (GPa) | 11.7 | ±0.1 | supercell, mesh and strain |
| Bulk modulus, quasi-harmonic over volume (GPa) | 10.4 | ±0.1 | the fit's range |
| Cp (J/(g K)) | 0.229 | ±0.001 | supercell, mesh and strain; the expansion's bar |
| Debye temperature of the hot limit, from the mean square frequency (K) | 323 | not calculated | nothing |

Linear expansion of S8 at 300 K, to first order (10⁻⁶/K)
| Run | Along a | Along b | Along c | Least principal value | Middle | Greatest |
| --- | --- | --- | --- | --- | --- | --- |
| Main | 23.5 | 13.3 | 20.9 | 9.7 | 13.3 | 36.6 |
| Repeated with other settings | 23.4 | 13.3 | 21.1 | 9.7 | 13.3 | 36.7 |

Against temperature
| T (K) | Volume expansion, first order (10⁻⁶/K) | Volume expansion, quasi-harmonic over volume (10⁻⁶/K) | Cp, first order (J/(g K)) | Bulk modulus, quasi-harmonic over volume (GPa) |
| --- | --- | --- | --- | --- |
| 100 | 52.3 | 52.3 | 0.173 | 11.2 |
| 200 | 58.1 | 58.4 | 0.216 | 10.8 |
| 300 | 59.6 | 60.1 | 0.229 | 10.4 |
| 400 | 60.1 | 60.7 | 0.235 | 10.1 |
| 600 | 60.5 | 60.7 | 0.241 | 9.5 |

Sources of the error bar on the first-order volume expansion of S8, added in quadrature
| Source | Arithmetic | Change (10⁻⁶/K) |
| --- | --- | --- |
| supercell, mesh and strain | 59.75 − 59.56 | 0.19 |
| the two theories | 60.09 − 59.56 | 0.53 |

Limits and warnings
No bar covers anharmonicity beyond the quasi-harmonic level or the functional's error.
The potential has no spins, so magnetic order, its heat capacity and its coupling to the lattice are left out.
No separate long-range electric term is added to the phonons, so the splitting of longitudinal from transverse optical modes is missing at Γ and rough near it.
Values above room temperature assume that the phase survives.

Wall time and hardware
The relaxation and the phonons at rest, under strain and at each volume, with their tests, in the learned potential, for S8 (40 atoms in the cell): 82 s on one H100 and 20 CPU cores, both shared with up to five other calculations.
